# A search for the voltage window for S11: Lu3B8Sb5O24

Its self-consistent runs, the preliminary ones and those for corrections included. Energies and band edges depend on the cutoff and k-points, and different programs and functionals share no zero
| Program | Functional | Cutoff (eV) | Cell | Å³/atom | k-points | Energy (eV) | Pressure (GPa) | Largest force (eV/Å) |
| --- | --- | --- | --- | --- | --- | --- | --- | --- |
| VASP | r2scan+rvv10 (spin) | 500 | Sb8O12 | 16.799 | 8 | −300.57746 |  | 0.0768 |
| VASP | r2scan+rvv10 | 600 | Sb8O12 | 16.336 | 6 | −300.61835 | 0.066 | 0.0153 |
| VASP | r2scan+rvv10 | 600 | Sb8O12 | 16.336 | 18 | −300.62714 | 0.058 | 0.0168 |
| VASP | r2scan+rvv10 (spin) | 500 | Lu12B20O48 | 9.002 | 4 | −1126.08541 |  | 0.2871 |
| VASP | r2scan+rvv10 | 600 | Lu12B20O48 | 9.015 | 3 | −1126.11354 | 0.077 | 0.0192 |
| VASP | r2scan+rvv10 | 600 | Lu12B20O48 | 9.015 | 14 | −1126.11597 | 0.380 | 0.0177 |
| VASP | r2scan+rvv10 (spin) | 500 | B3Sb1O6 | 11.191 | 17 | −104.93920 |  | 0.0986 |
| VASP | r2scan+rvv10 | 600 | B3Sb1O6 | 10.706 | 12 | −104.98718 | −0.053 | 0.0099 |
| VASP | r2scan+rvv10 | 600 | B3Sb1O6 | 10.706 | 57 | −104.98760 | −0.067 | 0.0105 |
| VASP | r2scan+rvv10 (spin) | 500 | Sb8O12 | 18.829 | 3 | −300.31503 |  | 0.0117 |
| VASP | r2scan+rvv10 | 600 | Sb8O12 | 17.200 | 3 | −300.48100 | −0.006 | 0.0084 |
| VASP | r2scan+rvv10 | 600 | Sb8O12 | 17.200 | 8 | −300.53118 | −0.085 | 0.0261 |
| VASP | r2scan+rvv10 (spin) | 500 | Li2B2O4 | 7.118 | 12 | −66.55183 |  | 0.0980 |
| VASP | r2scan+rvv10 | 600 | Li2B2O4 | 7.097 | 12 | −66.55927 | 0.023 | 0.0046 |
| VASP | r2scan+rvv10 | 600 | Li2B2O4 | 7.097 | 40 | −66.55925 | −0.016 | 0.0045 |
| VASP | r2scan+rvv10 (spin) | 500 | Li8B16O28 | 8.975 | 5 | −446.59142 |  | 0.1091 |
| VASP | r2scan+rvv10 | 600 | Li8B16O28 | 8.706 | 4 | −446.70703 | −0.058 | 0.0292 |
| VASP | r2scan+rvv10 | 600 | Li8B16O28 | 8.706 | 12 | −446.70860 | −0.181 | 0.0292 |
| VASP | r2scan+rvv10 (spin) | 500 | Li6B14O24 | 9.318 | 7 | −380.03826 |  | 0.1083 |
| VASP | r2scan+rvv10 | 600 | Li6B14O24 | 9.210 | 7 | −380.11208 | 0.017 | 0.0164 |
| VASP | r2scan+rvv10 | 600 | Li6B14O24 | 9.210 | 31 | −380.11199 | −0.099 | 0.0220 |
| VASP | r2scan+rvv10 (spin) | 500 | Lu6B6O18 | 10.422 | 8 | −472.64104 |  | 0.1103 |
| VASP | r2scan+rvv10 | 600 | Lu6B6O18 | 10.423 | 6 | −472.64282 | 0.152 | 0.0009 |
| VASP | r2scan+rvv10 | 600 | Lu6B6O18 | 10.423 | 24 | −472.64352 | −0.159 | 0.0011 |
